# A shear to the peak of the stress for F1-1: AcV9Sn2

Its self-consistent runs, the preliminary ones and those for corrections included. Energies and band edges depend on the cutoff and k-points, and different programs and functionals share no zero
| Program | Functional | Cutoff (eV) | Cell | Å³/atom | k-points | Energy (eV) | Pressure (GPa) | Largest force (eV/Å) |
| --- | --- | --- | --- | --- | --- | --- | --- | --- |
| Our DFT code | r2scan+rvv10 (spin) | 500 | Ac2V18Sn4 | 18.056 | 6 | −108723.34274 | −0.247 | 0.1240 |
| Our DFT code | r2scan+rvv10 (spin) | 500 | Ac2V18Sn4 | 18.022 | 19 | −108723.33252 | 0.007 | 0.0015 |
| Our DFT code | r2scan+rvv10 (spin) | 500 | Ac2V18Sn4 | 18.022 | 32 | −108723.33419 | 0.001 | 0.0077 |
| Our DFT code | r2scan+rvv10 (spin) | 500 | Ac2V18Sn4 | 18.022 | 92 | −108723.32343 | −0.007 | 0.0013 |
| Our DFT code | r2scan+rvv10 (spin) | 500 | Ac2V18Sn4 | 18.203 | 92 | −108723.30177 | −1.077 | 0.0005 |
| Our DFT code | r2scan+rvv10 (spin) | 500 | Ac2V18Sn4 | 18.203 | 92 | −108723.30204 | −1.025 | 0.0004 |
| Our DFT code | r2scan+rvv10 (spin) | 500 | Ac2V18Sn4 | 18.203 | 92 | −108723.30166 | −1.077 | 0.0006 |
| Our DFT code | r2scan+rvv10 (spin) | 500 | Ac2V18Sn4 | 18.022 | 92 | −108723.31860 | −0.003 | 0.0012 |
| Our DFT code | r2scan+rvv10 (spin) | 500 | Ac2V18Sn4 | 18.022 | 92 | −108723.31457 | −0.001 | 0.0009 |
| Our DFT code | r2scan+rvv10 (spin) | 500 | Ac2V18Sn4 | 18.021 | 92 | −108723.32387 | −0.001 | 0.0006 |
| Our DFT code | r2scan+rvv10 (spin) | 500 | Ac2V18Sn4 | 18.018 | 92 | −108723.16958 | −0.065 | 0.0003 |
| Our DFT code | r2scan+rvv10 (spin) | 500 | Ac2V18Sn4 | 18.010 | 92 | −108723.16985 | −0.014 | 0.0009 |
| Our DFT code | r2scan+rvv10 (spin) | 500 | Ac2V18Sn4 | 18.008 | 92 | −108723.16980 | 0.001 | 0.0012 |
| Our DFT code | r2scan+rvv10 (spin) | 500 | Ac2V18Sn4 | 17.989 | 92 | −108722.71632 | −0.097 | 0.0022 |
| Our DFT code | r2scan+rvv10 (spin) | 500 | Ac2V18Sn4 | 17.975 | 92 | −108722.71799 | −0.005 | 0.0014 |
| Our DFT code | r2scan+rvv10 (spin) | 500 | Ac2V18Sn4 | 17.941 | 92 | −108722.03796 | −0.110 | 0.0018 |
| Our DFT code | r2scan+rvv10 (spin) | 500 | Ac2V18Sn4 | 17.922 | 92 | −108722.04162 | 0.018 | 0.0117 |
| Our DFT code | r2scan+rvv10 (spin) | 500 | Ac2V18Sn4 | 17.924 | 92 | −108722.04353 | 0.008 | 0.0109 |
| Our DFT code | r2scan+rvv10 (spin) | 500 | Ac2V18Sn4 | 17.870 | 92 | −108721.16653 | −0.013 | 0.0085 |
| Our DFT code | r2scan+rvv10 (spin) | 500 | Ac2V18Sn4 | 17.870 | 92 | −108721.16567 | −0.005 | 0.0086 |
| Our DFT code | r2scan+rvv10 (spin) | 500 | Ac2V18Sn4 | 17.813 | 92 | −108720.09176 | 0.083 | 0.0068 |
| Our DFT code | r2scan+rvv10 (spin) | 500 | Ac2V18Sn4 | 17.830 | 92 | −108720.12165 | −0.037 | 0.0071 |
| Our DFT code | r2scan+rvv10 (spin) | 500 | Ac2V18Sn4 | 17.826 | 92 | −108720.14294 | −0.015 | 0.0048 |
| Our DFT code | r2scan+rvv10 (spin) | 500 | Ac2V18Sn4 | 17.823 | 92 | −108720.14983 | −0.006 | 0.0087 |
| Our DFT code | r2scan+rvv10 (spin) | 500 | Ac2V18Sn4 | 17.769 | 92 | −108719.10934 | −0.266 | 0.0041 |
| Our DFT code | r2scan+rvv10 (spin) | 500 | Ac2V18Sn4 | 17.769 | 92 | −108719.10934 | −0.266 | 0.0039 |
| Our DFT code | r2scan+rvv10 (spin) | 500 | Ac2V18Sn4 | 17.691 | 92 | −108719.39720 | −0.208 | 0.0095 |
| Our DFT code | r2scan+rvv10 (spin) | 500 | Ac2V18Sn4 | 17.578 | 92 | −108719.73798 | 0.185 | 0.0028 |
| Our DFT code | r2scan+rvv10 (spin) | 500 | Ac2V18Sn4 | 17.473 | 92 | −108719.97715 | 0.367 | 0.0107 |
| Our DFT code | r2scan+rvv10 (spin) | 500 | Ac2V18Sn4 | 17.356 | 92 | −108720.10244 | 0.696 | 0.0065 |
| Our DFT code | r2scan+rvv10 (spin) | 500 | Ac2V18Sn4 | 17.286 | 92 | −108720.12478 | 0.790 | 0.0081 |
| Our DFT code | r2scan+rvv10 (spin) | 500 | Ac2V18Sn4 | 17.293 | 92 | −108720.11503 | 0.644 | 0.0031 |
| Our DFT code | r2scan+rvv10 (spin) | 500 | Ac2V18Sn4 | 17.406 | 92 | −108720.11908 | 0.125 | 0.0056 |
| Our DFT code | r2scan+rvv10 (spin) | 500 | Ac2V18Sn4 | 17.488 | 92 | −108720.12941 | −0.197 | 0.0098 |
| Our DFT code | r2scan+rvv10 (spin) | 500 | Ac2V18Sn4 | 17.508 | 92 | −108720.11095 | −0.191 | 0.0057 |
| Our DFT code | r2scan+rvv10 (spin) | 500 | Ac2V18Sn4 | 17.535 | 92 | −108720.01602 | −0.195 | 0.0037 |
| Our DFT code | r2scan+rvv10 (spin) | 500 | Ac2V18Sn4 | 17.492 | 92 | −108720.09780 | −0.079 | 0.0044 |
| Our DFT code | r2scan+rvv10 (spin) | 500 | Ac2V18Sn4 | 17.485 | 92 | −108720.08985 | −0.035 | 0.0036 |
| Our DFT code | r2scan+rvv10 (spin) | 500 | Ac2V18Sn4 | 17.848 | 92 | −108720.67232 | 0.007 | 0.0043 |
| Our DFT code | r2scan+rvv10 (spin) | 500 | Ac2V18Sn4 | 17.848 | 92 | −108720.66658 | 0.000 | 0.0077 |
| Our DFT code | r2scan+rvv10 (spin) | 500 | Ac2V18Sn4 | 17.797 | 92 | −108719.61971 | −0.070 | 0.0072 |
| Our DFT code | r2scan+rvv10 (spin) | 500 | Ac2V18Sn4 | 17.778 | 92 | −108719.67597 | −0.060 | 0.0070 |
| Our DFT code | r2scan+rvv10 (spin) | 500 | Ac2V18Sn4 | 17.722 | 92 | −108719.77177 | 0.042 | 0.0084 |
| Our DFT code | r2scan+rvv10 (spin) | 500 | Ac2V18Sn4 | 17.636 | 92 | −108719.89883 | 0.128 | 0.0149 |
| Our DFT code | r2scan+rvv10 (spin) | 500 | Ac2V18Sn4 | 17.523 | 92 | −108719.94603 | 0.400 | 0.0011 |
| Our DFT code | r2scan+rvv10 (spin) | 500 | Ac2V18Sn4 | 17.543 | 92 | −108719.98537 | 0.185 | 0.0073 |
| Our DFT code | r2scan+rvv10 (spin) | 500 | Ac2V18Sn4 | 17.513 | 92 | −108719.98740 | 0.141 | 0.0101 |
| Our DFT code | r2scan+rvv10 (spin) | 500 | Ac2V18Sn4 | 17.473 | 92 | −108719.93005 | 0.118 | 0.0085 |
| Our DFT code | r2scan+rvv10 (spin) | 500 | Ac2V18Sn4 | 17.515 | 92 | −108719.94403 | −0.085 | 0.0100 |
| Our DFT code | r2scan+rvv10 (spin) | 500 | Ac2V18Sn4 | 17.518 | 92 | −108719.96341 | −0.010 | 0.0036 |
| Our DFT code | r2scan+rvv10 (spin) | 500 | Ac2V18Sn4 | 17.513 | 92 | −108719.96162 | 0.005 | 0.0024 |
| Our DFT code | r2scan+rvv10 (spin) | 500 | Ac2V18Sn4 | 17.512 | 92 | −108719.95990 | 0.004 | 0.0101 |
| Our DFT code | r2scan+rvv10 (spin) | 500 | Ac2V18Sn4 | 17.836 | 92 | −108720.41036 | 0.012 | 0.0095 |
| Our DFT code | r2scan+rvv10 (spin) | 500 | Ac2V18Sn4 | 17.810 | 92 | −108719.88836 | −0.021 | 0.0105 |
| Our DFT code | r2scan+rvv10 (spin) | 500 | Ac2V18Sn4 | 17.804 | 92 | −108719.90450 | −0.008 | 0.0142 |
